# A search under pressure: KRbAgSn3F9

DFT here is VASP in r²SCAN+rVV10.

S1 at 1 GPa, as DFT relaxed it:
P1; a 7.364, b 7.364, c 11.062, α 72.0, β 84.3, γ 68.9
K 0.652 0.050 0.218
K 0.159 0.956 0.402
Rb 0.148 0.554 0.195
Rb 0.663 0.457 0.406
Ag 0.195 0.227 0.806
Ag 0.541 0.873 0.804
Sn 0.207 0.787 0.797
Sn 0.657 0.617 0.040
Sn 0.162 0.395 0.559
Sn 0.632 0.202 0.811
Sn 0.135 0.127 0.051
Sn 0.678 0.867 0.569
F 0.384 0.461 0.847
F 0.895 0.646 0.494
F 0.111 0.742 0.650
F 0.065 0.306 0.433
F 0.265 0.580 0.423
F 0.741 0.711 0.170
F 0.917 0.365 0.116
F 0.047 0.678 0.935
F 0.546 0.432 0.173
F 0.932 0.052 0.762
F 0.437 0.181 0.519
F 0.669 0.429 0.671
F 0.525 0.846 0.437
F 0.794 0.046 0.435
F 0.287 0.154 0.181
F 0.364 0.830 0.087
F 0.747 0.224 0.960
F 0.016 0.959 0.187
Rb has 9 F at 2.74–2.98 Å; K has 7 F at 2.53–2.88 Å; Ag has 0 or 2 F at 2.74–2.82 Å; Sn has 4 F at 1.98–2.29 Å; Ag–Sn contacts of 2.62 Å.

VASP's OSZICAR for S1 at 1 GPa, and the stress from its OUTCAR, to which the script adds a correction for the finite basis (the Pulay stress):
       N       E                     dE             d eps       ncg     rms          rms(c)
DAV:   1    -0.357814297412E+03   -0.35781E+03   -0.12807E+01 12690   0.542E+01    0.109E+02
DAV:   2    -0.357460002796E+03    0.35429E+00   -0.53839E+00 13560   0.232E+01    0.757E+01
DAV:   3    -0.357459336810E+03    0.66599E-03   -0.14244E+00 13800   0.171E+01    0.297E+01
DAV:   4    -0.357404545417E+03    0.54791E-01   -0.61008E-01 12930   0.103E+01    0.182E+01
DAV:   5    -0.357418829158E+03   -0.14284E-01   -0.22682E-01 14400   0.273E+00    0.142E+01
DAV:   6    -0.357410171193E+03    0.86580E-02   -0.35329E-02 14400   0.209E+00    0.386E+00
DAV:   7    -0.357407120689E+03    0.30505E-02   -0.11938E-02 14400   0.123E+00    0.160E+00
DAV:   8    -0.357406632057E+03    0.48863E-03   -0.55838E-03 14400   0.808E-01    0.263E+00
DAV:   9    -0.357406853431E+03   -0.22137E-03   -0.27102E-03 14400   0.384E-01    0.737E-01
DAV:  10    -0.357406850698E+03    0.27334E-05   -0.75636E-04 14400   0.260E-01    0.704E-01
DAV:  11    -0.357406848983E+03    0.17153E-05   -0.45377E-04 14400   0.226E-01    0.251E-01
DAV:  12    -0.357406887244E+03   -0.38261E-04   -0.27744E-04 14400   0.144E-01    0.888E-02
DAV:  13    -0.357406902914E+03   -0.15671E-04   -0.10086E-04 12240   0.859E-02    0.126E-01
DAV:  14    -0.357406908142E+03   -0.52278E-05   -0.28214E-05  7650   0.600E-02
   1 F= -.35740691E+03 E0= -.35740691E+03  d E =-.760846E-34
  in kB       6.71407     6.79227     7.08764    -0.05949    -0.06138    -0.12508
  external pressure =        6.86 kB  Pullay stress =        0.00 kB

S3 at 1 GPa, as DFT relaxed it:
P1; a 7.369, b 7.371, c 11.061, α 71.7, β 84.1, γ 69.1
K 0.645 0.059 0.214
K 0.151 0.963 0.400
Rb 0.142 0.564 0.193
Rb 0.655 0.466 0.405
Ag 0.190 0.239 0.804
Ag 0.536 0.879 0.802
Sn 0.215 0.780 0.797
Sn 0.651 0.623 0.039
Sn 0.152 0.398 0.557
Sn 0.641 0.196 0.809
Sn 0.133 0.138 0.050
Sn 0.673 0.878 0.565
F 0.409 0.493 0.761
F 0.891 0.658 0.490
F 0.066 0.798 0.649
F 0.057 0.315 0.428
F 0.260 0.585 0.424
F 0.739 0.718 0.167
F 0.908 0.370 0.116
F 0.127 0.582 0.934
F 0.538 0.442 0.175
F 0.943 0.987 0.846
F 0.428 0.186 0.517
F 0.767 0.351 0.668
F 0.519 0.851 0.436
F 0.783 0.059 0.429
F 0.280 0.163 0.183
F 0.362 0.841 0.087
F 0.694 0.271 0.957
F 0.010 0.967 0.183
Rb has 9 F at 2.73–3.01 Å; K has 7 F at 2.54–2.84 Å; Ag has 0 or 4 F at 2.79–3.32 Å; Sn has 4 F at 1.98–2.29 Å; Ag–Sn contacts of 2.61–2.62 Å.

VASP's OSZICAR for S3 at 1 GPa, and the stress from its OUTCAR, to which the script adds a correction for the finite basis (the Pulay stress):
       N       E                     dE             d eps       ncg     rms          rms(c)
DAV:   1    -0.357546579073E+03   -0.35755E+03   -0.11838E+01 13432   0.334E+01    0.727E+01
DAV:   2    -0.357363569193E+03    0.18301E+00   -0.19740E+00 14144   0.196E+01    0.505E+01
DAV:   3    -0.357424899947E+03   -0.61331E-01   -0.81850E-01 14240   0.832E+00    0.195E+01
DAV:   4    -0.357388901937E+03    0.35998E-01   -0.28730E-01 14128   0.764E+00    0.109E+01
DAV:   5    -0.357394664661E+03   -0.57627E-02   -0.78279E-02 14240   0.192E+00    0.774E+00
DAV:   6    -0.357394686945E+03   -0.22284E-04   -0.18563E-02 14240   0.133E+00    0.379E+00
DAV:   7    -0.357394732000E+03   -0.45054E-04   -0.72831E-03 14160   0.630E-01    0.474E-01
DAV:   8    -0.357394536453E+03    0.19555E-03   -0.29213E-03 14240   0.618E-01    0.843E-01
DAV:   9    -0.357394682633E+03   -0.14618E-03   -0.18369E-03 14240   0.274E-01    0.183E-01
DAV:  10    -0.357394737376E+03   -0.54743E-04   -0.97500E-04 14240   0.229E-01    0.454E-02
DAV:  11    -0.357394785355E+03   -0.47979E-04   -0.59164E-04 13784   0.146E-01    0.695E-02
DAV:  12    -0.357394821627E+03   -0.36271E-04   -0.35676E-04 10936   0.130E-01    0.806E-02
DAV:  13    -0.357394845365E+03   -0.23738E-04   -0.21712E-04  9192   0.889E-02    0.767E-02
DAV:  14    -0.357394860457E+03   -0.15092E-04   -0.14069E-04  8432   0.792E-02    0.549E-02
DAV:  15    -0.357394869770E+03   -0.93132E-05   -0.89261E-05  7952   0.614E-02    0.340E-02
DAV:  16    -0.357394878389E+03   -0.86195E-05   -0.57318E-05  7120   0.557E-02
   1 F= -.35739488E+03 E0= -.35739488E+03  d E =-.165790E-69
  in kB       6.62911     6.72159     6.94169     0.07009    -0.07941    -0.06520
  external pressure =        6.76 kB  Pullay stress =        0.00 kB

S36 at 1 GPa, as DFT relaxed it:
P1; a 7.430, b 7.476, c 10.738, α 85.0, β 73.3, γ 67.6
K 0.247 0.920 0.767
K 0.165 0.432 0.950
Rb 0.659 0.934 0.976
Rb 0.757 0.425 0.733
Ag 0.069 0.804 0.362
Ag 0.367 0.400 0.342
Sn 0.414 0.862 0.367
Sn 0.941 0.502 0.351
Sn 0.315 0.407 0.594
Sn 0.810 0.927 0.596
Sn 0.603 0.434 0.111
Sn 0.085 0.953 0.124
F 0.470 0.988 0.501
F 0.703 0.749 0.246
F 0.519 0.351 0.971
F 0.622 0.836 0.734
F 0.844 0.154 0.052
F 0.898 0.015 0.731
F 0.351 0.559 0.722
F 0.650 0.582 0.464
F 0.936 0.355 0.206
F 0.403 0.725 0.078
F 0.400 0.096 0.252
F 0.246 0.072 0.987
F 0.791 0.526 0.976
F 0.069 0.791 0.990
F 0.987 0.269 0.464
F 0.017 0.634 0.649
F 0.576 0.202 0.649
F 0.169 0.279 0.735
Rb has 10 F at 2.80–3.22 Å; K has 7 F at 2.53–2.97 Å; Ag has 1 or 5 F at 2.45–3.76 Å; Sn has 3 or 4 F at 1.98–2.28 Å; Ag–Sn contacts of 2.63–2.69 Å.

VASP's OSZICAR for S36 at 1 GPa, and the stress from its OUTCAR, to which the script adds a correction for the finite basis (the Pulay stress):
       N       E                     dE             d eps       ncg     rms          rms(c)
DAV:   1    -0.358357000907E+03   -0.35836E+03   -0.22098E+01 17416   0.583E+01    0.903E+01
DAV:   2    -0.357348005113E+03    0.10090E+01   -0.46971E+00 17512   0.413E+01    0.573E+01
DAV:   3    -0.357471962982E+03   -0.12396E+00   -0.17966E+00 18208   0.140E+01    0.247E+00
DAV:   4    -0.357391372322E+03    0.80591E-01   -0.70369E-01 17728   0.143E+01    0.415E+00
DAV:   5    -0.357398168663E+03   -0.67963E-02   -0.98603E-02 17648   0.335E+00    0.855E-01
DAV:   6    -0.357400644835E+03   -0.24762E-02   -0.26828E-02 18512   0.125E+00    0.276E+00
DAV:   7    -0.357401121179E+03   -0.47634E-03   -0.10978E-02 18488   0.868E-01    0.686E-01
DAV:   8    -0.357401652468E+03   -0.53129E-03   -0.44911E-03 18512   0.405E-01    0.104E+00
DAV:   9    -0.357401785008E+03   -0.13254E-03   -0.23187E-03 18512   0.387E-01    0.238E-01
DAV:  10    -0.357401915431E+03   -0.13042E-03   -0.12711E-03 18392   0.199E-01    0.214E-02
DAV:  11    -0.357402017927E+03   -0.10250E-03   -0.77340E-04 17240   0.177E-01    0.333E-01
DAV:  12    -0.357402050627E+03   -0.32700E-04   -0.50848E-04 13104   0.120E-01    0.312E-01
DAV:  13    -0.357402100596E+03   -0.49969E-04   -0.30635E-04 12752   0.113E-01    0.886E-02
DAV:  14    -0.357402119096E+03   -0.18499E-04   -0.17063E-04 11576   0.750E-02    0.885E-03
DAV:  15    -0.357402133428E+03   -0.14333E-04   -0.10030E-04 10616   0.668E-02    0.454E-02
DAV:  16    -0.357402141196E+03   -0.77678E-05   -0.62090E-05  9736   0.499E-02
   1 F= -.35740214E+03 E0= -.35740214E+03  d E =-.271143E-21
  in kB       6.33447     6.24680     6.62690    -0.11670     0.01807     0.11946
  external pressure =        6.40 kB  Pullay stress =        0.00 kB

Ag3Sn at 1 GPa, as DFT relaxed it:
Pmmn (origin choice 1); a 4.686, b 6.094, c 5.137, α 90.0, β 90.0, γ 90.0
Ag 2a 0.000 0.000 0.176
Ag 4e 0.500 0.250 0.334
Sn 2b 0.500 0.000 0.830
Ag has 12 neighbours at 2.90–3.05 Å; Sn has 12 neighbours at 2.92–3.05 Å.

VASP's OSZICAR for Ag3Sn at 1 GPa, and the stress from its OUTCAR, to which the script adds a correction for the finite basis (the Pulay stress):
       N       E                     dE             d eps       ncg     rms          rms(c)
DAV:   1    -0.161165946845E+03   -0.16117E+03   -0.30101E+00 18680   0.198E+01    0.151E+00
DAV:   2    -0.161173161614E+03   -0.72148E-02   -0.28829E-01 21264   0.652E+00    0.107E+00
DAV:   3    -0.161173092285E+03    0.69330E-04   -0.29536E-02 18392   0.169E+00    0.310E-01
DAV:   4    -0.161173673716E+03   -0.58143E-03   -0.66533E-03 21008   0.107E+00    0.901E-02
DAV:   5    -0.161173682858E+03   -0.91421E-05   -0.51706E-04 19120   0.305E-01    0.417E-02
DAV:   6    -0.161173657394E+03    0.25464E-04   -0.20526E-04 19192   0.166E-01    0.148E-02
DAV:   7    -0.161173656737E+03    0.65714E-06   -0.18342E-05 11840   0.510E-02
   1 F= -.16117366E+03 E0= -.16116636E+03  d E =-.145992E-01
  in kB      17.10849   -10.78401     1.83366     0.00000     0.00000     0.00000
  external pressure =        2.72 kB  Pullay stress =        0.00 kB

SnF2 at 1 GPa, as DFT relaxed it:
Pbcn; a 7.191, b 4.995, c 5.285, α 90.0, β 90.0, γ 90.0
Sn 4c 0.500 0.247 0.750
F 8d 0.345 0.921 0.592
Sn has 4 F at 2.14–2.28 Å.

VASP's OSZICAR for SnF2 at 1 GPa, and the stress from its OUTCAR, to which the script adds a correction for the finite basis (the Pulay stress):
       N       E                     dE             d eps       ncg     rms          rms(c)
DAV:   1    -0.148965362554E+03   -0.14897E+03   -0.24697E+00  4784   0.289E+01    0.118E+00
DAV:   2    -0.149001720508E+03   -0.36358E-01   -0.38073E-01  5448   0.748E+00    0.939E-01
DAV:   3    -0.149022339521E+03   -0.20619E-01   -0.92265E-02  5456   0.375E+00    0.529E-01
DAV:   4    -0.149023307463E+03   -0.96794E-03   -0.12692E-02  5448   0.240E+00    0.362E-01
DAV:   5    -0.149024335224E+03   -0.10278E-02   -0.11756E-02  4600   0.700E-01    0.159E-01
DAV:   6    -0.149024341270E+03   -0.60456E-05   -0.19331E-03  5256   0.731E-01    0.344E-02
DAV:   7    -0.149024209534E+03    0.13174E-03   -0.48393E-04  4784   0.215E-01    0.171E-02
DAV:   8    -0.149024005245E+03    0.20429E-03   -0.19859E-04  4232   0.108E-01    0.777E-03
DAV:   9    -0.149024021995E+03   -0.16751E-04   -0.96300E-06  2528   0.532E-02    0.275E-03
DAV:  10    -0.149024032791E+03   -0.10796E-04   -0.21567E-06  2016   0.365E-02    0.114E-03
DAV:  11    -0.149024028617E+03    0.41741E-05   -0.16586E-06  2016   0.334E-02    0.559E-04
DAV:  12    -0.149024030354E+03   -0.17376E-05   -0.12640E-06  2016   0.293E-02
   1 F= -.14902403E+03 E0= -.14902403E+03  d E =-.195724E-21
  in kB       6.83619     6.26170     6.34480     0.00000     0.00000     0.00000
  external pressure =        6.48 kB  Pullay stress =        0.00 kB

KSn2F5 at 1 GPa, as DFT relaxed it:
P1; a 7.113, b 9.450, c 12.277, α 90.3, β 90.8, γ 90.5
K 0.496 0.000 0.495
K 0.507 0.031 0.160
K 0.016 0.003 0.660
K 0.002 0.009 0.993
K 0.007 0.979 0.327
K 0.502 0.973 0.834
Sn 0.654 0.671 0.328
Sn 0.677 0.665 0.999
Sn 0.348 0.335 0.327
Sn 0.164 0.670 0.154
Sn 0.165 0.663 0.821
Sn 0.176 0.660 0.497
Sn 0.822 0.328 0.482
Sn 0.866 0.338 0.167
Sn 0.848 0.330 0.820
Sn 0.675 0.663 0.656
Sn 0.335 0.338 0.996
Sn 0.331 0.332 0.674
F 0.912 0.302 0.987
F 0.679 0.877 0.021
F 0.640 0.883 0.319
F 0.564 0.304 0.112
F 0.669 0.275 0.328
F 0.424 0.293 0.498
F 0.330 0.122 0.328
F 0.181 0.273 0.155
F 0.228 0.721 0.328
F 0.204 0.881 0.144
F 0.178 0.872 0.507
F 0.138 0.875 0.830
F 0.067 0.285 0.603
F 0.153 0.266 0.816
F 0.000 0.707 0.658
F 0.037 0.297 0.369
F 0.897 0.725 0.211
F 0.880 0.705 0.438
F 0.855 0.125 0.167
F 0.823 0.116 0.495
F 0.822 0.117 0.814
F 0.735 0.710 0.835
F 0.686 0.876 0.651
F 0.554 0.301 0.872
F 0.509 0.708 0.484
F 0.382 0.722 0.708
F 0.393 0.720 0.938
F 0.375 0.121 0.674
F 0.334 0.124 0.987
F 0.993 0.706 0.000
K has 7 to 10 F at 2.55–3.07 Å; Sn has 4 F at 2.01–2.39 Å.

VASP's OSZICAR for KSn2F5 at 1 GPa, and the stress from its OUTCAR, to which the script adds a correction for the finite basis (the Pulay stress):
       N       E                     dE             d eps       ncg     rms          rms(c)
DAV:   1    -0.551318133552E+03   -0.55132E+03   -0.90230E+00  8760   0.317E+01    0.210E+00
DAV:   2    -0.551528421871E+03   -0.21029E+00   -0.22548E+00 10296   0.108E+01    0.160E+00
DAV:   3    -0.551561273077E+03   -0.32851E-01   -0.18460E-01 10800   0.332E+00    0.115E+00
DAV:   4    -0.551584761769E+03   -0.23489E-01   -0.72578E-02 10736   0.176E+00    0.460E-01
DAV:   5    -0.551587007152E+03   -0.22454E-02   -0.19239E-02 10504   0.123E+00    0.129E-01
DAV:   6    -0.551586457593E+03    0.54956E-03   -0.26646E-03 10264   0.500E-01    0.755E-02
DAV:   7    -0.551585840970E+03    0.61662E-03   -0.62742E-04  8760   0.239E-01    0.340E-02
DAV:   8    -0.551585573509E+03    0.26746E-03   -0.16467E-04  6776   0.158E-01    0.122E-02
DAV:   9    -0.551585384473E+03    0.18904E-03   -0.69940E-05  5840   0.812E-02    0.908E-03
DAV:  10    -0.551585406305E+03   -0.21832E-04   -0.18434E-05  4008   0.633E-02    0.648E-03
DAV:  11    -0.551585411575E+03   -0.52707E-05   -0.69097E-06  3840   0.413E-02
   1 F= -.55158541E+03 E0= -.55158541E+03  d E =-.407870E-28
  in kB       7.51567     7.10801     7.26396     0.20843     0.02727     0.00155
  external pressure =        7.30 kB  Pullay stress =        0.00 kB

K2SnF6 at 1 GPa, as DFT relaxed it:
P-3m1; a 5.764, b 5.764, c 4.501, α 90.0, β 90.0, γ 120.0
K 2d 0.667 0.333 0.293
Sn 1a 0.000 0.000 0.000
F 6i 0.166 0.834 0.237
K has 12 F at 2.70–2.91 Å; Sn has 6 F at 1.97 Å.

VASP's OSZICAR for K2SnF6 at 1 GPa, and the stress from its OUTCAR, to which the script adds a correction for the finite basis (the Pulay stress):
       N       E                     dE             d eps       ncg     rms          rms(c)
DAV:   1    -0.847332215835E+02   -0.84733E+02   -0.16453E+00  3488   0.227E+01    0.173E+00
DAV:   2    -0.847284881279E+02    0.47335E-02   -0.76029E-02  3920   0.277E+00    0.133E+00
DAV:   3    -0.847274065468E+02    0.10816E-02   -0.13759E-02  4544   0.236E+00    0.325E-01
DAV:   4    -0.847274788602E+02   -0.72313E-04   -0.14748E-03  4160   0.597E-01    0.229E-01
DAV:   5    -0.847275235978E+02   -0.44738E-04   -0.11347E-04  4144   0.875E-02    0.524E-02
DAV:   6    -0.847275124245E+02    0.11173E-04   -0.15863E-05  3968   0.743E-02    0.224E-02
DAV:   7    -0.847275159563E+02   -0.35318E-05   -0.66296E-07  2112   0.266E-02    0.128E-02
DAV:   8    -0.847275125998E+02    0.33565E-05   -0.46518E-07  2128   0.112E-02    0.164E-03
DAV:   9    -0.847275124645E+02    0.13533E-06   -0.17880E-07  2096   0.787E-03
   1 F= -.84727512E+02 E0= -.84727512E+02  d E =-.966510E-29
  in kB       6.83569     6.83569     6.72865    -0.00000     0.00000     0.00000
  external pressure =        6.80 kB  Pullay stress =        0.00 kB

Rb2SnF6 at 1 GPa, as DFT relaxed it:
P-3m1; a 5.944, b 5.944, c 4.662, α 90.0, β 90.0, γ 120.0
Rb 2d 0.667 0.333 0.294
Sn 1a 0.000 0.000 0.000
F 6i 0.679 0.840 0.232
Rb has 12 F at 2.84–3.03 Å; Sn has 6 F at 1.97 Å.

VASP's OSZICAR for Rb2SnF6 at 1 GPa, and the stress from its OUTCAR, to which the script adds a correction for the finite basis (the Pulay stress):
       N       E                     dE             d eps       ncg     rms          rms(c)
DAV:   1    -0.100292750952E+03   -0.10029E+03   -0.18136E+00  3312   0.216E+01    0.385E+01
DAV:   2    -0.100259469294E+03    0.33282E-01   -0.24504E-01  3632   0.101E+01    0.228E+01
DAV:   3    -0.100256548164E+03    0.29211E-02   -0.10085E-01  3660   0.430E+00    0.634E+00
DAV:   4    -0.100253657963E+03    0.28902E-02   -0.29053E-02  3580   0.306E+00    0.224E+00
DAV:   5    -0.100254603277E+03   -0.94531E-03   -0.61298E-03  3520   0.935E-01    0.447E+00
DAV:   6    -0.100254023410E+03    0.57987E-03   -0.23749E-03  3524   0.428E-01    0.311E-01
DAV:   7    -0.100254095362E+03   -0.71952E-04   -0.80587E-04  3732   0.202E-01    0.506E-01
DAV:   8    -0.100254093133E+03    0.22292E-05   -0.64083E-05  2676   0.105E-01    0.312E-01
DAV:   9    -0.100254093405E+03   -0.27229E-06   -0.31137E-05  2564   0.481E-02    0.752E-02
DAV:  10    -0.100254091486E+03    0.19190E-05   -0.86716E-06  2236   0.281E-02
   1 F= -.10025409E+03 E0= -.10025409E+03  d E =-.793026E-16
  in kB       7.27456     7.27456     7.24459     0.00000    -0.00000    -0.00000
  external pressure =        7.26 kB  Pullay stress =        0.00 kB
